# Excerpts of the DFT runs: TaVCu18As3PO24

Calculated with VASP (r²SCAN+rVV10).

The nominal charges in TaVCu18As3PO24 are Ta +5, V +5, Cu +1, As +5, P +5 and O -2.

VASP, the last line of OSZICAR for every state that had DFT:
polymorph S51, state S39, 48 atoms: 1 F= -.49972139E+03 E0= -.49972139E+03  d E =-.184422E-42
    E0 / atoms = -499.72139 / 48 = -10.41086 eV
polymorph S51, state S51, 48 atoms: 1 F= -.49971962E+03 E0= -.49971962E+03  d E =-.985733E-39
    E0 / atoms = -499.71962 / 48 = -10.41083 eV
polymorph S73, state S73, 48 atoms: 1 F= -.49967562E+03 E0= -.49967562E+03  d E =-.245427E-13
    E0 / atoms = -499.67562 / 48 = -10.40991 eV
polymorph F2, state F2-12, 48 atoms: 1 F= -.49964210E+03 E0= -.49964210E+03  d E =-.101678E-38
    E0 / atoms = -499.64210 / 48 = -10.40921 eV
polymorph F2, state F2-3, 48 atoms: 1 F= -.49962510E+03 E0= -.49962510E+03  d E =-.297030E-13
    E0 / atoms = -499.62510 / 48 = -10.40886 eV
polymorph F2, state F2-17, 48 atoms: 1 F= -.49954735E+03 E0= -.49954735E+03  d E =-.640533E-46
    E0 / atoms = -499.54735 / 48 = -10.40724 eV
polymorph F2, state F2-1, 48 atoms: 1 F= -.49953841E+03 E0= -.49953841E+03  d E =-.212921E-47
    E0 / atoms = -499.53841 / 48 = -10.40705 eV
polymorph F1, state F1-1, 48 atoms: 1 F= -.49950149E+03 E0= -.49950149E+03  d E =-.331913E-17
    E0 / atoms = -499.50149 / 48 = -10.40628 eV
polymorph S9, state S9, 48 atoms: 1 F= -.49950107E+03 E0= -.49950107E+03  d E =-.166400E-68
    E0 / atoms = -499.50107 / 48 = -10.40627 eV
polymorph F1, state F1-7, 48 atoms: 1 F= -.49948820E+03 E0= -.49948820E+03  d E =-.734055E-16
    E0 / atoms = -499.48820 / 48 = -10.40600 eV
polymorph F1, state F1-SQS, 48 atoms: 1 F= -.49947911E+03 E0= -.49947911E+03  d E =-.200571E-19
    E0 / atoms = -499.47911 / 48 = -10.40581 eV
polymorph F1, state F1-11, 48 atoms: 1 F= -.49943031E+03 E0= -.49943031E+03  d E =-.127017E-11
    E0 / atoms = -499.43031 / 48 = -10.40480 eV
polymorph F1, state F1-17, 48 atoms: 1 F= -.49934809E+03 E0= -.49934809E+03  d E =-.404048E-72
    E0 / atoms = -499.34809 / 48 = -10.40309 eV
polymorph S23, state S23, 48 atoms: 1 F= -.49928853E+03 E0= -.49928853E+03  d E =-.231630E-29
    E0 / atoms = -499.28853 / 48 = -10.40184 eV
polymorph S52, state S52, 48 atoms: 1 F= -.49907351E+03 E0= -.49907351E+03  d E =-.772769E-47
    E0 / atoms = -499.07351 / 48 = -10.39736 eV
polymorph F3, state F3-5, 48 atoms: 1 F= -.49902998E+03 E0= -.49902998E+03  d E =-.143680E-30
    E0 / atoms = -499.02998 / 48 = -10.39646 eV
polymorph F3, state F3-18, 48 atoms: 1 F= -.49898615E+03 E0= -.49898615E+03  d E =-.137091E-24
    E0 / atoms = -498.98615 / 48 = -10.39554 eV
polymorph F3, state F3-1, 48 atoms: 1 F= -.49896133E+03 E0= -.49896133E+03  d E =-.271011E-22
    E0 / atoms = -498.96133 / 48 = -10.39503 eV
polymorph F3, state F3-35, 48 atoms: 1 F= -.49894096E+03 E0= -.49894096E+03  d E =-.378281E-43
    E0 / atoms = -498.94096 / 48 = -10.39460 eV
polymorph S629, state S629, 48 atoms: 1 F= -.49894054E+03 E0= -.49894054E+03  d E =-.877505E-29
    E0 / atoms = -498.94054 / 48 = -10.39459 eV
polymorph S868, state S868, 48 atoms: 1 F= -.49767310E+03 E0= -.49767310E+03  d E =-.143549E-24
    E0 / atoms = -497.67310 / 48 = -10.36819 eV
The same for the competing phases that are in no reaction up to 1200 K:
O2 (a lone molecule), 2 atoms: 1 F= -.11518314E+02 E0= -.11518314E+02  d E =-.718967E-29  mag=     2.0000
    E0 / atoms = -11.51831 / 2 = -5.75916 eV

VASP's OSZICAR for state S51:
       N       E                     dE             d eps       ncg     rms          rms(c)
DAV:   1    -0.502851364678E+03   -0.50285E+03   -0.15904E+01 12868   0.440E+01    0.349E+01
DAV:   2    -0.507435025741E+03   -0.45837E+01   -0.14710E+01 11912   0.554E+01    0.432E+01
DAV:   3    -0.501682392600E+03    0.57526E+01   -0.49080E+01 11152   0.936E+01    0.233E+01
DAV:   4    -0.501173182160E+03    0.50921E+00   -0.42889E+00 10824   0.231E+01    0.129E+01
DAV:   5    -0.500258869886E+03    0.91431E+00   -0.27060E+00 10400   0.212E+01    0.650E+00
DAV:   6    -0.499924629190E+03    0.33424E+00   -0.82561E-01 12496   0.987E+00    0.438E+00
DAV:   7    -0.499750190409E+03    0.17444E+00   -0.44713E-01 13672   0.662E+00    0.286E+00
DAV:   8    -0.499732655904E+03    0.17535E-01   -0.25518E-01 13120   0.680E+00    0.208E+00
DAV:   9    -0.499728686615E+03    0.39693E-02   -0.14905E-01  8416   0.390E+00    0.127E+00
DAV:  10    -0.499719318911E+03    0.93677E-02   -0.53579E-02 11376   0.266E+00    0.458E-01
DAV:  11    -0.499721448329E+03   -0.21294E-02   -0.16053E-02 12944   0.144E+00    0.479E-01
DAV:  12    -0.499720345285E+03    0.11030E-02   -0.48757E-03 10192   0.614E-01    0.297E-01
DAV:  13    -0.499719620587E+03    0.72470E-03   -0.26141E-03 13296   0.761E-01    0.116E-01
DAV:  14    -0.499719690106E+03   -0.69519E-04   -0.12156E-03 10754   0.228E-01    0.116E-01
DAV:  15    -0.499719622891E+03    0.67216E-04   -0.32970E-04  9864   0.203E-01    0.686E-02
DAV:  16    -0.499719618025E+03    0.48654E-05   -0.92966E-05  8046   0.760E-02
   1 F= -.49971962E+03 E0= -.49971962E+03  d E =-.985733E-39

VASP's OUTCAR for state S51, positions and forces, with the atoms in the order O O O O O O O O O O O O O O O O O O O O O O O O P V Cu Cu Cu Cu Cu Cu Cu Cu Cu Cu Cu Cu Cu Cu Cu Cu Cu Cu As As As Ta:
 POSITION                                       TOTAL-FORCE (eV/Angst)
 -----------------------------------------------------------------------------------
     -1.31158      0.06665      3.94645        -0.003590      0.003331      0.042938
      1.49586      0.24804      4.34317        -0.000004      0.003583      0.004329
      5.67285      5.75047      0.24234         0.008930     -0.005448     -0.024790
      1.07566      3.26419      0.11527        -0.010522     -0.000710      0.005658
      0.13673      2.07796      8.43264         0.000075     -0.036462      0.005939
      0.72400      2.42383      2.81671        -0.004201      0.003291      0.009684
      0.77847     -0.29326      7.14883         0.002492     -0.010253      0.004203
      0.84246      2.60173      5.67224         0.025566      0.009120     -0.004856
     -0.38514      5.15269      4.11650        -0.018966     -0.009245     -0.005422
      2.63032      5.23463      4.69737         0.002089     -0.005877      0.018177
      3.51334      3.38565      1.41875         0.008390      0.008251     -0.011052
      3.73657     -0.75415      8.42297        -0.000314     -0.014313     -0.007317
      7.05746      0.74413      1.24620        -0.006780      0.032089     -0.014810
      4.20241     -0.15187      2.77720        -0.020436      0.036370     -0.016387
      4.30173     -2.92529      7.27457        -0.023239      0.002596      0.016238
      4.34523      0.07184      5.73528         0.009979      0.008254     -0.012502
      3.15757      2.51990      4.15036        -0.020146     -0.016431     -0.000941
     -2.10081      2.90961      4.41148        -0.009136      0.016467     -0.008746
      4.80989      0.67761      0.10587        -0.004954      0.009246      0.004384
     -0.94333     -3.03603      8.17958        -0.001632      0.001472      0.006083
     -0.04146      5.97508      1.38875        -0.001350      0.008570     -0.006147
     -2.87815      5.07283      2.87060         0.013193     -0.057009      0.028257
     -2.76584      2.29795      7.14000        -0.013471      0.006076      0.007888
     -2.68974      5.31411      5.65970         0.011557     -0.003739     -0.018587
      3.65797     -2.29139      8.53179         0.001270      0.001240     -0.010857
     -3.57886      3.01955      8.53026        -0.016442     -0.007888      0.007894
      5.90251      3.81343      1.37600         0.012607     -0.010511      0.000249
     -0.41027     -0.17189      5.58592        -0.001937      0.012371     -0.008649
     -1.64130      1.96496      2.81308        -0.001486      0.004352     -0.012949
      2.07739      2.49796      7.21365        -0.006802     -0.001433      0.003900
      4.94439      6.72876      2.06071        -0.010281     -0.010260     -0.001393
     -1.00688      2.45250      6.38024         0.014319     -0.018368     -0.013095
      1.19335      1.29409      1.24807         0.022730      0.003696     -0.015183
      0.57986      4.98804      5.75709         0.000874      0.001101     -0.013843
      1.95603     -0.67285      2.71954         0.008088      0.013428     -0.006950
     -2.58162     -0.00945      7.08554        -0.011755      0.005779     -0.005062
      0.34575      4.25000      2.14810         0.000011      0.005755      0.005472
      2.60068     -0.08944      6.49610         0.002465      0.007413      0.003159
      2.20563      6.45349      1.48462         0.022970     -0.016692     -0.001929
      4.21263      2.39186      5.74601        -0.014884     -0.001041     -0.002759
      3.04018      4.46631      3.00848        -0.001436      0.013276     -0.008048
      1.09214     -2.69143      7.10887        -0.009384      0.009715     -0.001923
      3.85493      1.57579      2.03649        -0.004969     -0.010684      0.000405
      3.64434      4.96941      6.53543         0.010078      0.001968     -0.006896
      0.05998      0.38383      8.55273         0.021555      0.017665      0.012466
      1.55801      1.94280      4.24663         0.002849      0.001626      0.008827
     -1.99794      4.60645      4.26797         0.017740      0.006885      0.019638
      5.22852     -0.71311      4.26056        -0.001708     -0.018624      0.025306
 -----------------------------------------------------------------------------------
    total drift:                                0.001086      0.010147     -0.060135
